# A search for the easiest sulfiding for S1: Cr2Se2O7

Its self-consistent runs, the preliminary ones and those for corrections included. Energies and band edges depend on the cutoff and k-points, and different programs and functionals share no zero
| Program | Functional | Cutoff (eV) | Cell | Å³/atom | k-points | Energy (eV) | Pressure (GPa) | Largest force (eV/Å) |
| --- | --- | --- | --- | --- | --- | --- | --- | --- |
| VASP | r2scan+rvv10 (spin) | 500 | Cr4O6 | 9.773 | 13 | −125.14555 |  | 0.0436 |
| VASP | r2scan+rvv10 (spin) | 600 | Cr4O6 | 9.686 | 10 | −125.20748 | 0.102 | 0.0005 |
| VASP | r2scan+rvv10 | 500 | Cr4O6 | 9.686 | 13 | −117.00098 |  | 1.2994 |
| VASP | r2scan+rvv10 (spin) | 500 | Cr4O6 | 9.686 | 13 | −125.14691 |  | 0.0029 |
| VASP | r2scan+rvv10 (spin) | 500 | Cr4O6 | 9.686 | 13 | −125.13954 |  | 0.4577 |
| VASP | r2scan+rvv10 (spin) | 500 | Cr4O6 | 9.686 | 13 | −125.25606 |  | 0.2017 |
| VASP | r2scan+rvv10 (spin) | 500 | Cr4O6 | 9.686 | 13 | −125.39213 |  | 0.3998 |
| VASP | r2scan+rvv10 (spin) | 500 | Cr8O12 | 9.686 | 16 | −250.62409 |  | 0.5019 |
| VASP | r2scan+rvv10 (spin) | 600 | Cr4O6 | 9.569 | 10 | −125.51719 | 0.011 | 0.0075 |
| VASP | r2scan+rvv10 (spin) | 600 | Cr8O12 | 9.587 | 8 | −250.88161 | 0.012 | 0.0080 |
| VASP | r2scan+rvv10 (spin) | 500 | Cr4Se6O18 | 14.634 | 6 | −293.92446 |  | 0.1885 |
| VASP | r2scan+rvv10 (spin) | 600 | Cr4Se6O18 | 13.552 | 4 | −294.27061 | 0.061 | 0.0071 |
| VASP | r2scan+rvv10 | 500 | Cr4Se6O18 | 13.552 | 6 | −284.11937 |  | 0.8882 |
| VASP | r2scan+rvv10 (spin) | 500 | Cr4Se6O18 | 13.552 | 6 | −294.22178 |  | 0.0222 |
| VASP | r2scan+rvv10 (spin) | 500 | Cr4Se6O18 | 13.552 | 6 | −294.27627 |  | 0.1944 |
| VASP | r2scan+rvv10 (spin) | 500 | Cr4Se6O18 | 13.552 | 6 | −294.22489 |  | 0.0254 |
| VASP | r2scan+rvv10 (spin) | 500 | Cr4Se6O18 | 13.552 | 6 | −294.30361 |  | 0.1927 |
| VASP | r2scan+rvv10 (spin) | 600 | Cr4Se6O18 | 13.552 | 12 | −294.35351 | −0.113 | 0.1761 |
| VASP | r2scan+rvv10 | 600 | S1H2 | 650.000 | 1 | −14.82476 | −0.001 | 0.0001 |
| VASP | r2scan+rvv10 | 600 | S1H2 | 650.000 | 1 | −14.82476 | −0.001 | 0.0002 |
| VASP | r2scan+rvv10 | 600 | O1H2 | 650.000 | 1 | −15.06425 | −0.002 | 0.0013 |
| VASP | r2scan+rvv10 | 600 | O1H2 | 650.000 | 1 | −15.06427 | −0.002 | 0.0012 |
| VASP | r2scan+rvv10 (spin) | 500 | Cr4S4O20 | 11.253 | 8 | −260.35743 |  | 0.3457 |
| VASP | r2scan+rvv10 (spin) | 600 | Cr4S4O20 | 10.891 | 8 | −260.70034 | 0.063 | 0.0194 |
| VASP | r2scan+rvv10 (spin) | 600 | Cr4S4O20 | 10.891 | 35 | −260.57649 | 0.117 | 0.0375 |
| VASP | r2scan+rvv10 | 500 | Cr4S4O20 | 10.891 | 16 | −255.51251 |  | 0.3280 |
| VASP | r2scan+rvv10 (spin) | 500 | Cr4S4O20 | 10.891 | 16 | −260.32649 |  | 0.1122 |
| VASP | r2scan+rvv10 (spin) | 500 | Cr4S4O20 | 10.891 | 16 | −259.05679 |  | 0.3896 |
| VASP | r2scan+rvv10 (spin) | 500 | Cr4S4O20 | 10.891 | 16 | −260.33360 |  | 0.1231 |
| VASP | r2scan+rvv10 (spin) | 500 | Cr4S4O20 | 10.891 | 16 | −259.04475 |  | 0.3867 |
| VASP | r2scan+rvv10 (spin) | 500 | Cr4S4O20 | 12.428 | 12 | −257.30905 |  | 2.2166 |
| VASP | r2scan+rvv10 (spin) | 500 | Cr4S4O20 | 12.428 | 12 | −255.87550 |  | 2.1834 |
| VASP | r2scan+rvv10 (spin) | 500 | Cr4S4O20 | 12.428 | 12 | −257.30807 |  | 2.2150 |
| VASP | r2scan+rvv10 (spin) | 600 | Cr4S4O20 | 10.891 | 20 | −260.56755 | 0.114 | 0.0755 |
